# Powder patterns and thermal motion: Se4Si3Cl4, polymorph S6

DFT here is VASP in r²SCAN+rVV10.

The nominal charges in Se4Si3Cl4 are Se +4, Si -4 and Cl -1.

Conventional cell of polymorph S6 at 300 K, from DFT's static cell and the learned potential's expansion by zero-point and thermal motion together
| Space group | a (Å) | b | c | α (°) | β | γ |
| --- | --- | --- | --- | --- | --- | --- |
| P-1 | 6.235 | 8.127 | 12.996 | 82.6 | 77.8 | 89.9 |

Its highest X-ray peaks from 2θ = 3.1° to 70°, simulated for a wavelength of 1.5406 Å and lines 0.12° wide, each given by the reflection that adds the most at its top, and how far the learned potential's own cell would shift that
| h k l | d (Å) | 2θ (°) | Peak's height (highest = 100) | Shift in 2θ (°) |
| --- | --- | --- | --- | --- |
| 0 0 1 | 12.593 | 7.01 | 100 | 0.01 |
| 0 0 4 | 3.148 | 28.33 | 44 | 0.03 |
| 2 0 1 | 3.116 | 28.62 | 29 | 0.10 |
| 1 2 −1 | 3.046 | 29.29 | 33 | 0.27 |
| 1 −2 2 | 3.003 | 29.73 | 26 | 0.35 |
| −1 2 2 | 2.983 | 29.93 | 27 | 0.23 |

Mean square displacements in S6 at 300 K, in the learned potential (Å²)
| Si | Cl | Se |
| --- | --- | --- |
| 0.0241 | 0.0612 | 0.0215 |

Limits and warnings
Texture, absorption, anomalous scattering and diffuse scattering are left out.
With the force constants interpolated between the supercell's own wave vectors, S6 has imaginary modes down to 0.06i THz, which are left out of any sum that meets them. At q = (−1/31, −2/31, −3/31) in the conventional cell's reciprocal axes, interpolation gives 0.06i THz, and a supercell that holds that wave vector gives 0.12 THz. So that mode is an artefact of the interpolation.
In S6 46% of the rms force at 600 K isn't harmonic, so its values at that temperature and above are rough.
For Cl in S6 51% of the rms force isn't harmonic at 300 K, so that element's motion is rough from there.
No separate long-range electric term is added to the phonons, so the splitting of longitudinal from transverse optical modes is missing at Γ and rough near it.
